# Molecular dynamics: survival, melting and thermal motion: Sr3Y13Al4, polymorph S14

Sr3Y13Al4 is treated as an alloy, with no charges.

Heating polymorph S14 at 20 K/ps and zero pressure in the learned potential (240 atoms, classical nuclei, and no surface, so a crystal superheats); ± is the standard error over runs, or half the step between readings if larger
run   mean order stays under 0.25 (K)  all atoms flow (K)  run ended (K)
1     1830                             1830                1989, flowing
2     1791                             1791                1950, flowing
3     1910                             1910                2069, flowing
mean  1844 ± 35                        1844 ± 35

The melt less the crystal, both at 1270 K; ± is from five blocks of 8 ps in all, doubled for their correlation, and leaves out slower swings of the melt, which may not have settled in so short a run
enthalpy, the heat of melting (meV/atom)  112 ± 17
change of volume (Å³/atom)                1.12 ± 0.33

A slab of the crystal beside its melt, which began as a third of the box, 40 ps at each temperature after 4 ps of settling; the rise is between the run's first and last 6 ps, so it misses what melted sooner and can be small where the slab has gone; ± is from the enthalpy's scatter, allowing for its correlation; only growth shows that a run is below the melting point, since a slab can stand this long above it
T (K)  enthalpy's rise (% of the heat of melting)  slab's atoms still in place, steadiest element (%)  melt on the lattice (%)
1020   -6 ± 4                                      100                                                 2 to 2
1150   2 ± 5                                       100                                                 2 to 1
1280   -8 ± 6                                      50                                                  1 to 3
1410   -7 ± 6                                      8                                                   3 to 4
1540   25 ± 7                                      47                                                  3 to 2
1670   36 ± 6                                      1                                                   3 to 1

Fixed temperatures, 50 ps each; ± is from five blocks; the enthalpy is from the crystal at rest; order is 1 at rest, and falls to 0 in a liquid but also where whole layers slide or groups turn; moves are over the last 40 ps, after settling; relaxed is the last frame at 0 K against the start
T set (K)  found (K)  enthalpy (meV/atom)  V (Å³/atom)     mean order  elements' order  atoms beyond 2 Å, 6 Å (%)  relaxed (meV/atom)
300        298        78.0 ± 0.9           31.999 ± 0.011  0.96        0.96 to 0.97     0, 0                       -0.1
550        554        146.7 ± 1.0          32.294 ± 0.028  0.93        0.92 to 0.93     0, 0                       0.0
800        801        214.7 ± 2.4          32.608 ± 0.032  0.89        0.86 to 0.90     0, 0                       0.0
1050       1033       280.4 ± 2.1          32.916 ± 0.047  0.85        0.84 to 0.87     2, 0                       -0.1
1300       1294       359.2 ± 3.3          33.468 ± 0.087  0.80        0.73 to 0.83     2, 0                       0.0

Straight lines through the runs set at 300, 550, 800, 1050 and 1300 K, against the temperatures found
volume expansion (10⁻⁶/K)  44 ± 3
heat capacity (k/atom)     3.27 ± 0.04

Motion with no defects put in: the thermal factor B at 300 K, which is 8π² times an atom's variance along one direction, among those that kept to one site; and the moves from start to end of 40 ps at 1300 K; D is an upper limit where under two atoms went 6 Å
element  B (Å²)       atoms in B  atoms beyond 2 Å  beyond 6 Å  D (cm²/s)
Al       1.39 ± 0.03  48          0 of 48           0           not resolved
Sr       2.04 ± 0.05  36          4 of 36           0           not resolved
Y        0.94 ± 0.01  156         0 of 156          0           not resolved

Wall time and hardware
Molecular dynamics (heating, beside the melt, fixed temperatures) in the learned potential, 240 to 720 atoms, 283901 configurations: 1675 s on one NVIDIA H100 shared with up to 1 other run
